# The linear electro-optic effect: Na2Li2TiSiF12, polymorph S40

The nominal charges in Na2Li2TiSiF12 are Na +1, Li +1, Ti +4, Si +4 and F -1.

The modes are from r²SCAN+rVV10, and the response to a field from r²SCAN, in our DFT code.

A field changes the inverse of ε∞ by r times the field, which is the linear electro-optic effect. In a field too fast for the crystal to change its shape, r has two parts. The electrons' is −4d/n⁴ along a principal axis, from the second-harmonic tensor d that was calculated with the piezoelectricity. In pm/V, with the light's pairs xx, yy, zz, yz, xz and xy as rows and the field along x, y and z as columns, it is:

```
 0.137   0.000   0.120
-0.090   0.000  -0.006
-0.025   0.000   0.058
 0.000  -0.006   0.000
 0.120   0.000  -0.025
 0.000  -0.090   0.000
```

The ions' part comes from modes that both carry a dipole p and have a Raman tensor R. A field E moves the mode by p·E/ω², which changes ε∞ by 4πR/V times that. The dipoles and tensors are those calculated for the infrared and Raman spectra. Each mode gives the following to r₆₂, the largest entry of the whole, and to its own largest entry, in pm/V:

| cm⁻¹ | Symmetry | Size of p (e/√amu) | Size of R (Å²/√amu) | To r₆₂ | Its largest |
| --- | --- | --- | --- | --- | --- |
| 83.2 | A″ | 0.0636 | 0.033 | -0.0141 | 0.0409 |
| 85.9 | A′ | 0.0849 | 0.022 | 0.0000 | 0.0379 |
| 86.1 | A″ | 0.1618 | 0.065 | -0.2011 | 0.2011 |
| 96.9 | A′ | 0.0607 | 0.047 | 0.0000 | 0.0355 |
| 100.2 | A′ | 0.0541 | 0.079 | 0.0000 | 0.0521 |
| 101.9 | A″ | 0.0050 | 0.046 | -0.0028 | 0.0028 |
| 117.1 | A′ | 0.1350 | 0.091 | 0.0000 | 0.1243 |
| 122.1 | A′ | 0.0986 | 0.086 | 0.0000 | 0.0826 |
| 123.9 | A″ | 0.1291 | 0.067 | -0.0806 | 0.0806 |
| 126.6 | A″ | 0.0462 | 0.032 | 0.0127 | 0.0127 |
| 130.9 | A″ | 0.1944 | 0.032 | -0.0430 | 0.0430 |
| 133.0 | A′ | 0.0609 | 0.079 | 0.0000 | 0.0377 |
| 136.0 | A′ | 0.0568 | 0.067 | 0.0000 | 0.0358 |
| 137.1 | A″ | 0.0028 | 0.103 | -0.0022 | 0.0022 |
| 143.0 | A′ | 0.1858 | 0.030 | 0.0000 | 0.0332 |
| 144.7 | A″ | 0.0973 | 0.086 | -0.0559 | 0.0559 |
| 147.1 | A′ | 0.2090 | 0.023 | 0.0000 | 0.0313 |
| 152.9 | A′ | 0.0628 | 0.058 | 0.0000 | 0.0247 |
| 153.5 | A″ | 0.1952 | 0.058 | -0.0348 | 0.0590 |
| 156.8 | A′ | 0.1681 | 0.109 | 0.0000 | 0.0719 |
| 157.1 | A″ | 0.1275 | 0.057 | 0.0353 | 0.0353 |
| 160.3 | A″ | 0.0131 | 0.057 | -0.0040 | 0.0040 |
| 166.6 | A″ | 0.1176 | 0.059 | -0.0039 | 0.0355 |
| 170.0 | A″ | 0.3471 | 0.066 | -0.0985 | 0.0985 |
| 175.0 | A′ | 0.4685 | 0.057 | 0.0000 | 0.1731 |
| 178.6 | A″ | 0.0825 | 0.076 | 0.0160 | 0.0231 |
| 178.8 | A′ | 0.0856 | 0.080 | 0.0000 | 0.0315 |
| 183.9 | A″ | 0.0254 | 0.097 | 0.0056 | 0.0087 |
| 186.6 | A′ | 0.1023 | 0.148 | 0.0000 | 0.0521 |
| 194.5 | A″ | 0.0554 | 0.141 | -0.0290 | 0.0290 |
| 198.9 | A″ | 0.0430 | 0.013 | 0.0007 | 0.0019 |
| 201.7 | A′ | 0.1869 | 0.107 | 0.0000 | 0.0512 |
| 203.6 | A″ | 0.1602 | 0.075 | -0.0091 | 0.0404 |
| 206.0 | A′ | 0.2174 | 0.216 | 0.0000 | 0.1601 |
| 211.0 | A″ | 0.0231 | 0.028 | -0.0008 | 0.0019 |
| 211.5 | A′ | 0.1959 | 0.060 | 0.0000 | 0.0287 |
| 220.7 | A″ | 0.3200 | 0.085 | 0.0787 | 0.0787 |
| 221.7 | A′ | 0.4862 | 0.098 | 0.0000 | 0.1503 |
| 233.9 | A′ | 0.4630 | 0.238 | 0.0000 | 0.2909 |
| 247.0 | A″ | 0.1020 | 0.088 | 0.0167 | 0.0167 |
| 253.2 | A′ | 0.3898 | 0.140 | 0.0000 | 0.1048 |
| 259.0 | A″ | 0.3046 | 0.081 | 0.0041 | 0.0520 |
| 261.0 | A″ | 0.2179 | 0.154 | -0.0629 | 0.0629 |
| 262.0 | A′ | 0.1393 | 0.505 | 0.0000 | 0.0983 |
| 269.2 | A′ | 0.5884 | 0.104 | 0.0000 | 0.1314 |
| 272.3 | A″ | 0.0171 | 0.124 | -0.0023 | 0.0033 |
| 273.3 | A′ | 0.2723 | 0.156 | 0.0000 | 0.0794 |
| 277.2 | A″ | 0.0201 | 0.075 | 0.0023 | 0.0023 |
| 279.3 | A′ | 0.2138 | 0.194 | 0.0000 | 0.0574 |
| 283.0 | A″ | 0.0561 | 0.259 | -0.0103 | 0.0236 |
| 288.0 | A″ | 0.1415 | 0.044 | -0.0099 | 0.0099 |
| 293.5 | A′ | 0.1089 | 0.222 | 0.0000 | 0.0377 |
| 296.5 | A′ | 0.3828 | 0.310 | 0.0000 | 0.1368 |
| 302.8 | A′ | 0.6201 | 0.126 | 0.0000 | 0.0906 |
| 306.9 | A″ | 0.0444 | 0.751 | -0.0210 | 0.0458 |
| 312.3 | A′ | 0.2334 | 0.861 | 0.0000 | 0.2252 |
| 313.8 | A″ | 0.4786 | 0.242 | -0.0375 | 0.1632 |
| 324.6 | A′ | 0.2434 | 0.553 | 0.0000 | 0.1534 |
| 326.9 | A″ | 0.6068 | 0.437 | 0.0769 | 0.3454 |
| 347.0 | A″ | 0.6805 | 0.254 | 0.1866 | 0.1866 |
| 352.0 | A′ | 0.2390 | 0.183 | 0.0000 | 0.0553 |
| 367.4 | A′ | 0.5385 | 0.242 | 0.0000 | 0.1273 |
| 372.4 | A″ | 0.3328 | 0.323 | -0.0480 | 0.0996 |
| 380.5 | A′ | 0.2939 | 0.192 | 0.0000 | 0.0411 |
| 383.8 | A″ | 0.6155 | 0.169 | -0.0979 | 0.0979 |
| 395.2 | A′ | 0.4205 | 0.103 | 0.0000 | 0.0248 |
| 396.1 | A″ | 0.0563 | 0.076 | 0.0002 | 0.0039 |
| 401.8 | A′ | 0.3706 | 0.350 | 0.0000 | 0.1227 |
| 402.4 | A″ | 0.1030 | 0.039 | 0.0000 | 0.0035 |
| 404.2 | A′ | 0.4477 | 0.230 | 0.0000 | 0.0910 |
| 407.4 | A″ | 0.0991 | 0.249 | 0.0094 | 0.0190 |
| 411.4 | A″ | 0.0818 | 0.386 | -0.0014 | 0.0265 |
| 412.2 | A′ | 0.1095 | 0.386 | 0.0000 | 0.0394 |
| 417.1 | A″ | 0.1755 | 0.073 | 0.0098 | 0.0098 |
| 425.3 | A′ | 0.0743 | 0.348 | 0.0000 | 0.0201 |
| 462.7 | A′ | 0.2371 | 0.304 | 0.0000 | 0.0655 |
| 462.8 | A″ | 0.1354 | 0.260 | -0.0191 | 0.0191 |
| 471.4 | A′ | 0.4388 | 0.109 | 0.0000 | 0.0218 |
| 479.1 | A″ | 0.0171 | 0.361 | -0.0037 | 0.0037 |
| 480.4 | A′ | 0.2383 | 0.180 | 0.0000 | 0.0231 |
| 484.9 | A″ | 0.0790 | 0.063 | -0.0026 | 0.0026 |
| 487.2 | A′ | 0.1857 | 0.371 | 0.0000 | 0.0369 |
| 492.1 | A″ | 0.0249 | 0.082 | -0.0005 | 0.0011 |
| 493.2 | A′ | 0.0401 | 0.308 | 0.0000 | 0.0050 |
| 503.1 | A″ | 0.2045 | 0.167 | 0.0185 | 0.0185 |
| 507.3 | A″ | 0.1494 | 0.145 | -0.0096 | 0.0096 |
| 508.0 | A′ | 0.2404 | 0.089 | 0.0000 | 0.0099 |
| 509.2 | A′ | 0.2812 | 0.272 | 0.0000 | 0.0315 |
| 539.0 | A″ | 0.0917 | 0.028 | 0.0013 | 0.0013 |
| 564.9 | A′ | 1.1546 | 0.195 | 0.0000 | 0.0921 |
| 584.5 | A″ | 0.1710 | 0.312 | -0.0222 | 0.0222 |
| 588.2 | A′ | 1.0443 | 0.575 | 0.0000 | 0.2271 |
| 611.1 | A″ | 0.7775 | 0.195 | 0.0480 | 0.0480 |
| 614.2 | A′ | 0.3525 | 1.720 | 0.0000 | 0.1960 |
| 628.9 | A″ | 0.8687 | 0.141 | 0.0355 | 0.0355 |
| 630.2 | A″ | 0.3078 | 0.208 | -0.0076 | 0.0217 |
| 633.5 | A′ | 0.2018 | 1.898 | 0.0000 | 0.1192 |
| 660.9 | A″ | 0.0655 | 0.041 | 0.0009 | 0.0009 |
| 663.9 | A′ | 0.0387 | 1.401 | 0.0000 | 0.0134 |
| 714.0 | A′ | 1.0205 | 0.141 | 0.0000 | 0.0519 |
| 730.1 | A″ | 0.1033 | 0.076 | -0.0020 | 0.0020 |
| 730.6 | A′ | 0.9689 | 0.045 | 0.0000 | 0.0130 |
| 763.8 | A″ | 0.0681 | 0.061 | -0.0007 | 0.0008 |
| 764.7 | A′ | 0.2228 | 0.309 | 0.0000 | 0.0173 |
| 777.3 | A″ | 0.6625 | 0.192 | -0.0299 | 0.0299 |

Together with the electrons' part, the tensor at zero strain is:

```
 0.348   0.000   0.251
-0.370   0.000  -0.228
-0.006   0.000  -0.059
 0.000  -0.119   0.000
 0.167   0.000  -0.100
 0.000  -0.499   0.000
```

So r₆₂ is -0.090 from the electrons plus -0.409 from the ions, or -0.499 pm/V. The bound on d gives an error of 0.005, an error of 0.105 Å² in each atom's Raman slopes 0.184, the tests of the frequencies 0.001 and the error of ε∞ 0.000, which is 0.184 in quadrature. A slow field also strains the crystal, which adds a part that isn't included. The light's frequency is taken as zero.

The error bars are numerical, and rounded up. They leave out the functional's own error, which is usually the larger, and all effects of temperature.
